# Inelastic neutron scattering: Zn5SbSe4SCl3, polymorph S318

The nominal charges in Zn5SbSe4SCl3 are Zn +2, Sb +3, Se -2, S -2 and Cl -1.

Inelastic neutron scattering of polymorph S318: peaks of a powder's coherent one-phonon spectrum at 20 K, from the learned potential's phonons, averaged over Q from 2 to 10 1/Å
A peak is a bin, 0.55 meV wide, that stands over three combined standard errors above the dip between it and any higher one. The search starts after the first bin that lies wholly above 0.1 THz, and at most the ten highest are listed.
| Energy (meV) | THz | S (fm² per meV and atom) | Standard error of S over ten batches of directions |
| --- | --- | --- | --- |
| 6.9 | 1.66 | 0.5543 | ±0.0101 |
| 9.6 | 2.32 | 0.4009 | ±0.0050 |
| 11.8 | 2.86 | 0.3036 | ±0.0068 |
| 13.5 | 3.25 | 0.2706 | ±0.0064 |
| 26.1 | 6.31 | 0.0919 | ±0.0013 |
| 27.7 | 6.71 | 0.0968 | ±0.0021 |
| 29.9 | 7.24 | 0.1366 | ±0.0027 |
| 32.1 | 7.77 | 0.0921 | ±0.0021 |
| 33.2 | 8.03 | 0.0924 | ±0.0025 |
| 34.3 | 8.30 | 0.0851 | ±0.0038 |

Limits and warnings
The bars cover the sampling alone. Incoherent scattering, absorption, scattering by several phonons and the modes' widths are left out, as is which Q and E an instrument can reach.
For Cl in S318 43% of the rms force isn't harmonic at 600 K, so that element's motion is rough from there.
No separate long-range electric term is added to the phonons, so the splitting of longitudinal from transverse optical modes is missing at Γ and rough near it.

Wall time and hardware
The phonons, the pair distributions and the neutron spectra together, in the learned potential, for S318 (28 atoms in the cell): 21 s on one H100 and 20 CPU cores, both shared with up to five other calculations.
